# A pull to the peak of the stress for F3-1: Lu9Nb2Tl

Its self-consistent runs, the preliminary ones and those for corrections included. Energies and band edges depend on the program, functional, cutoff and k-points
| Program | Functional | Cutoff (eV) | Cell | Å³/atom | k-points | Energy (eV) | Pressure (GPa) | Largest force (eV/Å) |
| --- | --- | --- | --- | --- | --- | --- | --- | --- |
| Our DFT code | r2scan+rvv10 | 500 | Lu36Nb8Tl4 | 25.777 | 20 | −612991.71268 | −0.001 | 0.0022 |
| Our DFT code | r2scan+rvv10 | 500 | Lu36Nb8Tl4 | 25.777 | 35 | −612991.72547 | 0.004 | 0.0373 |
| Our DFT code | r2scan+rvv10 | 500 | Lu36Nb8Tl4 | 25.889 | 27 | −612991.69167 | −0.191 | 0.0005 |
| Our DFT code | r2scan+rvv10 | 500 | Lu36Nb8Tl4 | 26.176 | 27 | −612991.66316 | −0.755 | 0.0003 |
| Our DFT code | r2scan+rvv10 | 500 | Lu36Nb8Tl4 | 26.118 | 27 | −612991.65604 | −0.672 | 0.0003 |
| Our DFT code | r2scan+rvv10 | 500 | Lu36Nb8Tl4 | 25.885 | 27 | −612991.69384 | −0.175 | 0.0002 |
| Our DFT code | r2scan+rvv10 | 500 | Lu36Nb8Tl4 | 26.196 | 27 | −612991.38612 | −0.766 | 0.0011 |
| Our DFT code | r2scan+rvv10 | 500 | Lu36Nb8Tl4 | 26.176 | 27 | −612991.38692 | −0.729 | 0.0002 |
| Our DFT code | r2scan+rvv10 | 500 | Lu36Nb8Tl4 | 26.526 | 27 | −612990.38579 | −1.367 | 0.0004 |
| Our DFT code | r2scan+rvv10 | 500 | Lu36Nb8Tl4 | 26.587 | 27 | −612990.38701 | −1.476 | 0.0014 |
| Our DFT code | r2scan+rvv10 | 500 | Lu36Nb8Tl4 | 26.958 | 27 | −612988.78771 | −2.049 | 0.0037 |
| Our DFT code | r2scan+rvv10 | 500 | Lu36Nb8Tl4 | 27.030 | 27 | −612988.80002 | −2.142 | 0.0093 |
| Our DFT code | r2scan+rvv10 | 500 | Lu36Nb8Tl4 | 27.096 | 27 | −612988.80708 | −2.257 | 0.0036 |
| Our DFT code | r2scan+rvv10 | 500 | Lu36Nb8Tl4 | 27.033 | 27 | −612988.81081 | −2.140 | 0.0033 |
| Our DFT code | r2scan+rvv10 | 500 | Lu36Nb8Tl4 | 27.426 | 27 | −612986.76265 | −2.732 | 0.0047 |
| Our DFT code | r2scan+rvv10 | 500 | Lu36Nb8Tl4 | 27.385 | 27 | −612986.78380 | −2.681 | 0.0078 |
| Our DFT code | r2scan+rvv10 | 500 | Lu36Nb8Tl4 | 27.200 | 27 | −612986.81191 | −2.329 | 0.0045 |
| Our DFT code | r2scan+rvv10 | 500 | Lu36Nb8Tl4 | 27.107 | 27 | −612986.80587 | −2.216 | 0.0052 |
| Our DFT code | r2scan+rvv10 | 500 | Lu36Nb8Tl4 | 27.163 | 27 | −612986.81262 | −2.274 | 0.0096 |
| Our DFT code | r2scan+rvv10 | 500 | Lu36Nb8Tl4 | 27.047 | 27 | −612985.07292 | −2.177 | 0.0038 |
| Our DFT code | r2scan+rvv10 | 500 | Lu36Nb8Tl4 | 27.013 | 27 | −612985.07174 | −2.120 | 0.0060 |
| Our DFT code | r2scan+rvv10 | 500 | Lu36Nb8Tl4 | 27.127 | 27 | −612987.82773 | −2.306 | 0.0065 |
| Our DFT code | r2scan+rvv10 | 500 | Lu36Nb8Tl4 | 27.127 | 27 | −612987.83913 | −2.299 | 0.0046 |
| Our DFT code | r2scan+rvv10 | 500 | Lu36Nb8Tl4 | 27.159 | 27 | −612987.84170 | −2.346 | 0.0029 |
| Our DFT code | r2scan+rvv10 | 500 | Lu36Nb8Tl4 | 27.123 | 27 | −612985.91852 | −2.257 | 0.0077 |
| Our DFT code | r2scan+rvv10 | 500 | Lu36Nb8Tl4 | 26.938 | 27 | −612985.92586 | −1.970 | 0.0089 |
| Our DFT code | r2scan+rvv10 | 500 | Lu36Nb8Tl4 | 26.999 | 27 | −612985.92942 | −2.060 | 0.0066 |
| Our DFT code | r2scan+rvv10 | 500 | Lu36Nb8Tl4 | 27.099 | 27 | −612988.34124 | −2.248 | 0.0024 |
| Our DFT code | r2scan+rvv10 | 500 | Lu36Nb8Tl4 | 27.174 | 27 | −612987.31793 | −2.354 | 0.0034 |
| Our DFT code | r2scan+rvv10 | 500 | Lu36Nb8Tl4 | 27.213 | 27 | −612987.32187 | −2.426 | 0.0015 |
| Our DFT code | r2scan+rvv10 | 500 | Lu36Nb8Tl4 | 27.223 | 27 | −612987.32285 | −2.443 | 0.0034 |
